# Searches of neighbouring compositions: Ba12Zr2Ti2Si3Ge3Pb2O36

DFT here is VASP in r²SCAN+rVV10. “The potential” is a learned interatomic potential.

Ba2ZrGeO6, as DFT relaxed it:
Fm-3m; a 8.070, b 8.070, c 8.070, α 90.0, β 90.0, γ 90.0
Ba 8c 0.250 0.750 0.750
Zr 4a 0.000 0.000 0.000
Ge 4b 0.500 0.000 0.000
O 24e 0.739 0.000 0.000
Ba has 12 O at 2.85 Å; Zr has 6 O at 2.10 Å; Ge has 6 O at 1.93 Å.

The relaxation of Ba2ZrGeO6 on the coarser k-mesh, printed by the script:
step   energy/eV  volume/Å³  force/(eV/Å)  pressure/GPa  cycles
   1  -158.10249    129.813        0.0022         2.288       8
   2  -158.11386    131.381         0.002         0.063      12

VASP's OSZICAR for Ba2ZrGeO6, on the final 5×5×5 k-mesh:
       N       E                     dE             d eps       ncg     rms          rms(c)
DAV:   1    -0.158130576036E+03   -0.15813E+03   -0.31511E+00  1968   0.140E+01    0.149E+00
DAV:   2    -0.158117486335E+03    0.13090E-01   -0.18084E-01  2432   0.486E+00    0.149E+00
DAV:   3    -0.158114780678E+03    0.27057E-02   -0.15681E-02  2000   0.744E-01    0.102E+00
DAV:   4    -0.158114588374E+03    0.19230E-03   -0.64913E-03  2160   0.639E-01    0.227E-01
DAV:   5    -0.158114588465E+03   -0.90934E-07   -0.73619E-04  2320   0.193E-01    0.549E-02
DAV:   6    -0.158114578573E+03    0.98922E-05   -0.11001E-04  2416   0.816E-02    0.351E-02
DAV:   7    -0.158114582505E+03   -0.39319E-05   -0.16848E-05  2000   0.300E-02    0.113E-02
DAV:   8    -0.158114582687E+03   -0.18220E-06   -0.12035E-06  1120   0.131E-02
   1 F= -.15811458E+03 E0= -.15811458E+03  d E =-.689298E-13

Ba2GePbO6, as DFT relaxed it:
P21/c; a 9.934, b 6.310, c 14.439, α 90.0, β 131.7, γ 90.0
Ba 4e 0.410 0.801 0.564
Ba 4e 0.140 0.271 0.570
Ge 4e 0.673 0.354 0.732
Pb 4e 0.011 0.366 0.256
O 4e 0.711 0.140 0.673
O 4e 0.551 0.894 0.839
O 4e 0.198 0.841 0.608
O 4e 0.075 0.614 0.381
O 4e 0.103 0.111 0.383
O 4e 0.731 0.601 0.703
Ba has 6 O at 2.53–3.06 Å; Ge has 4 O at 1.74–1.80 Å; Pb has 6 O at 2.13–2.35 Å.

The relaxation of Ba2GePbO6 on the coarser k-mesh, printed by the script:
step   energy/eV  volume/Å³  force/(eV/Å)  pressure/GPa  cycles
   1  -722.10766    666.784        0.3561         2.065      10
   2  -722.12714    680.197        0.3546         0.698      17
   3  -722.20201    676.026        0.0365        -0.027      11

VASP's OSZICAR for Ba2GePbO6, on the final 4×3×2 k-mesh:
       N       E                     dE             d eps       ncg     rms          rms(c)
DAV:   1    -0.722365586464E+03   -0.72237E+03   -0.12396E+01  8776   0.298E+01    0.412E+00
DAV:   2    -0.722221261417E+03    0.14433E+00   -0.15994E+00  9656   0.152E+01    0.563E+00
DAV:   3    -0.722251175689E+03   -0.29914E-01   -0.34564E-01 10040   0.229E+00    0.360E+00
DAV:   4    -0.722248744873E+03    0.24308E-02   -0.24835E-02  9848   0.114E+00    0.265E+00
DAV:   5    -0.722248245804E+03    0.49907E-03   -0.21021E-02  8976   0.111E+00    0.107E+00
DAV:   6    -0.722247871286E+03    0.37452E-03   -0.66996E-03  9512   0.670E-01    0.542E-01
DAV:   7    -0.722247824731E+03    0.46555E-04   -0.19216E-03  9848   0.230E-01    0.342E-01
DAV:   8    -0.722247770688E+03    0.54043E-04   -0.25209E-04  8472   0.128E-01    0.198E-01
DAV:   9    -0.722247746232E+03    0.24456E-04   -0.97384E-05  6936   0.571E-02    0.107E-01
DAV:  10    -0.722247738228E+03    0.80033E-05   -0.12113E-05  4152   0.315E-02
   1 F= -.72224774E+03 E0= -.72224774E+03  d E =-.103939E-58

Ba6Zr2TiGe3O18, as DFT relaxed it:
Imm2; a 5.663, b 16.991, c 8.018, α 90.0, β 90.0, γ 90.0
Ba 4d 0.000 0.336 0.753
Ba 4d 0.500 0.164 0.747
Ba 2a 0.000 0.000 0.257
Ba 2a 0.000 0.000 0.744
Zr 4d 0.500 0.333 0.500
Ti 2b 0.500 0.000 0.504
Ge 4d 0.500 0.334 0.000
Ge 2b 0.500 0.000 0.005
O 8e 0.252 0.416 0.000
O 4d 0.500 0.335 0.762
O 4d 0.000 0.165 0.738
O 8e 0.760 0.246 0.500
O 8e 0.238 0.421 0.499
O 2b 0.500 0.000 0.248
O 2b 0.500 0.000 0.746
Ba has 12 O at 2.79–2.90 Å; Zr has 6 O at 2.09–2.10 Å; Ti has 6 O at 1.94–2.05 Å; Ge has 6 O at 1.91–2.07 Å.

The relaxation of Ba6Zr2TiGe3O18 on the coarser k-mesh, printed by the script:
step   energy/eV  volume/Å³  force/(eV/Å)  pressure/GPa  cycles
   1  -463.54786    381.872        0.2324         2.251      11
   2  -463.58536    386.121        0.0774         0.056      15
   3   -463.5866    386.147        0.0509        -0.176      18
   4  -463.58488     385.12        0.1144         0.256      12
   5  -463.58788    385.652        0.0269         0.192      12
   6  -463.58792    385.761        0.0125        -0.028      15

VASP's OSZICAR for Ba6Zr2TiGe3O18, on the final 4×3×3 k-mesh:
       N       E                     dE             d eps       ncg     rms          rms(c)
DAV:   1    -0.463895827597E+03   -0.46390E+03   -0.10129E+01  7536   0.182E+01    0.387E+00
DAV:   2    -0.463624890245E+03    0.27094E+00   -0.12996E+00  8040   0.111E+01    0.222E+00
DAV:   3    -0.463599123417E+03    0.25767E-01   -0.22090E-01  8200   0.401E+00    0.135E+00
DAV:   4    -0.463593637857E+03    0.54856E-02   -0.30687E-02  8216   0.140E+00    0.818E-01
DAV:   5    -0.463594542161E+03   -0.90430E-03   -0.15310E-02  8000   0.794E-01    0.188E-01
DAV:   6    -0.463594040592E+03    0.50157E-03   -0.32202E-03  8152   0.450E-01    0.105E-01
DAV:   7    -0.463594103619E+03   -0.63026E-04   -0.13031E-03  8112   0.170E-01    0.917E-02
DAV:   8    -0.463594051483E+03    0.52136E-04   -0.14032E-04  7128   0.985E-02    0.813E-02
DAV:   9    -0.463594050063E+03    0.14198E-05   -0.25067E-05  4456   0.296E-02
   1 F= -.46359405E+03 E0= -.46359405E+03  d E =-.127161E-12

Ba6ZrTiGe3PbO18, as DFT relaxed it:
Cm; a 18.860, b 5.673, c 8.101, α 90.0, β 115.4, γ 90.0
Ba 2a 0.666 0.500 0.925
Ba 2a 0.832 0.000 0.089
Ba 2a 0.502 0.000 0.253
Ba 2a 0.666 0.500 0.414
Ba 2a 0.831 0.000 0.578
Ba 2a 0.502 0.000 0.755
Zr 2a 0.834 0.500 0.836
Ti 2a 0.665 0.000 0.175
Ge 2a 0.501 0.500 0.002
Ge 2a 0.829 0.500 0.330
Ge 2a 0.670 0.000 0.686
Pb 2a 0.500 0.500 0.502
O 2a 0.831 0.500 0.093
O 2a 0.668 0.000 0.915
O 4b 0.583 0.748 0.083
O 4b 0.921 0.759 0.922
O 4b 0.750 0.745 0.250
O 4b 0.747 0.764 0.746
O 2a 0.667 0.000 0.406
O 2a 0.502 0.500 0.236
O 4b 0.910 0.736 0.411
O 4b 0.590 0.233 0.588
O 2a 0.501 0.500 0.769
O 2a 0.831 0.500 0.571
Ba has 12 O at 2.79–2.92 Å; Zr has 6 O at 2.09–2.12 Å; Ti has 6 O at 1.85–2.12 Å; Ge has 5 or 6 O at 1.87–1.98 Å; Pb has 6 O at 2.14–2.16 Å.

The relaxation of Ba6ZrTiGe3PbO18 on the coarser k-mesh, printed by the script:
step   energy/eV  volume/Å³  force/(eV/Å)  pressure/GPa  cycles
   1  -485.81804      385.7        0.3225         2.701       9
   2  -485.88181    391.246        0.0636         0.095      15
   3  -485.88252    391.358        0.0244        -0.049      18

VASP's OSZICAR for Ba6ZrTiGe3PbO18, on the final 4×3×3 k-mesh:
       N       E                     dE             d eps       ncg     rms          rms(c)
DAV:   1    -0.486461058160E+03   -0.48646E+03   -0.10145E+01 10488   0.199E+01    0.517E+00
DAV:   2    -0.485958727929E+03    0.50233E+00   -0.18968E+00 11480   0.145E+01    0.239E+00
DAV:   3    -0.485897015151E+03    0.61713E-01   -0.32220E-01 11136   0.565E+00    0.139E+00
DAV:   4    -0.485892191942E+03    0.48232E-02   -0.56150E-02 11512   0.163E+00    0.958E-01
DAV:   5    -0.485892546605E+03   -0.35466E-03   -0.16440E-02 11544   0.825E-01    0.339E-01
DAV:   6    -0.485892508121E+03    0.38483E-04   -0.30456E-03 11864   0.457E-01    0.120E-01
DAV:   7    -0.485892503565E+03    0.45566E-05   -0.75665E-04 10824   0.151E-01    0.993E-02
DAV:   8    -0.485892486751E+03    0.16814E-04   -0.10810E-04 10056   0.709E-02    0.801E-02
DAV:   9    -0.485892485764E+03    0.98753E-06   -0.16017E-05  5600   0.335E-02
   1 F= -.48589249E+03 E0= -.48589249E+03  d E =-.116700E-98

BaPbO3, as DFT relaxed it:
I4/mcm; a 5.997, b 5.997, c 8.691, α 90.0, β 90.0, γ 90.0
Ba 4b 0.000 0.500 0.250
Pb 4c 0.500 0.500 0.500
O 8h 0.799 0.701 0.500
O 4a 0.500 0.500 0.250
Ba has 8 O at 2.76–3.00 Å; Pb has 6 O at 2.16–2.17 Å.

The relaxation of BaPbO3 on the coarser k-mesh, printed by the script:
step   energy/eV  volume/Å³  force/(eV/Å)  pressure/GPa  cycles
   1  -220.21903    157.955        0.0109        -1.254       8
   2   -220.2259    156.268        0.0009         0.072      10

VASP's OSZICAR for BaPbO3, on the final 5×5×5 k-mesh:
       N       E                     dE             d eps       ncg     rms          rms(c)
DAV:   1    -0.220281018192E+03   -0.22028E+03   -0.36656E+00  3336   0.253E+01    0.209E+00
DAV:   2    -0.220225410828E+03    0.55607E-01   -0.28021E-01  4016   0.929E+00    0.748E-01
DAV:   3    -0.220227275676E+03   -0.18648E-02   -0.33330E-02  3536   0.176E+00    0.371E-01
DAV:   4    -0.220227375898E+03   -0.10022E-03   -0.49852E-03  4008   0.722E-01    0.140E-01
DAV:   5    -0.220227346392E+03    0.29506E-04   -0.66670E-04  3800   0.408E-01    0.461E-02
DAV:   6    -0.220227352261E+03   -0.58697E-05   -0.10694E-04  3864   0.113E-01    0.158E-02
DAV:   7    -0.220227350553E+03    0.17086E-05   -0.42609E-06  2072   0.351E-02
   1 F= -.22022735E+03 E0= -.22022735E+03  d E =-.251974E-05

The lowest states of the two searches for Ba6ZrTiGe3PbO18, in the potential:
group  atoms  Å³/atom  meV/atom
Cm        30    12.86       0.0
C2        60    12.85       0.2
P1        60    14.10       0.4
P1        60    12.84       1.0
Cm        60    12.86       1.4
P1        60    13.14       1.9
P1        60    13.08       2.1
P1        60    13.25       2.5
P1        60    13.20       3.6
P1        60    14.09       3.6
P1        60    13.28       3.8
P1        60    14.21       4.2

The lowest of them:
Cm; a 18.761, b 5.640, c 8.076, α 90.0, β 115.5, γ 90.0
Ba 2a 0.334 0.500 0.593
Ba 2a 0.168 0.000 0.426
Ba 2a 0.498 0.000 0.250
Ba 2a 0.334 0.500 0.082
Ba 2a 0.168 0.000 0.915
Ba 2a 0.498 0.000 0.751
Zr 2a 0.166 0.500 0.167
Ti 2a 0.335 0.000 0.845
Ge 2a 0.499 0.500 0.000
Ge 2a 0.171 0.500 0.672
Ge 2a 0.331 0.000 0.351
Pb 2a 0.500 0.500 0.501
O 2a 0.168 0.500 0.430
O 2a 0.333 0.000 0.581
O 4b 0.418 0.253 0.917
O 4b 0.079 0.240 0.080
O 4b 0.250 0.255 0.749
O 4b 0.253 0.236 0.253
O 2a 0.333 0.000 0.069
O 2a 0.499 0.500 0.235
O 4b 0.089 0.263 0.590
O 4b 0.410 0.766 0.407
O 2a 0.499 0.500 0.764
O 2a 0.169 0.500 0.909
Ba has 12 O at 2.78–2.91 Å; Zr has 6 O at 2.08–2.11 Å; Ti has 6 O at 1.82–2.12 Å; Ge has 5 or 6 O at 1.84–1.96 Å; Pb has 6 O at 2.12–2.14 Å.

The lowest states of the two searches for Ba6Zr2TiGe3O18, in the potential:
group  atoms  Å³/atom  meV/atom
Imm2      30    12.73       0.0
Imm2      30    12.73       0.0
C2        60    12.72       0.3
C2        60    12.72       0.3
P1        60    12.88       7.2
P1        60    12.86       7.2
P1        60    14.01       8.9
P1        60    12.91       9.3
P1        60    12.96       9.6
P1        60    12.76       9.6
C2        60    12.74      10.6
P1        60    14.07      10.8

The lowest of them:
Imm2; a 5.633, b 16.906, c 8.020, α 90.0, β 90.0, γ 90.0
Ba 4d 0.500 0.164 0.746
Ba 4d 0.000 0.335 0.753
Ba 2a 0.000 0.000 0.742
Ba 2a 0.000 0.000 0.255
Zr 4d 0.000 0.167 0.000
Ti 2b 0.500 0.000 0.492
Ge 4d 0.000 0.166 0.500
Ge 2b 0.500 0.000 0.987
O 8e 0.753 0.084 0.501
O 4d 0.000 0.166 0.739
O 4d 0.500 0.334 0.762
O 8e 0.260 0.254 0.000
O 8e 0.737 0.079 0.002
O 2b 0.500 0.000 0.753
O 2b 0.500 0.000 0.260
Ba has 12 O at 2.77–2.89 Å; Zr has 6 O at 2.08–2.10 Å; Ti has 6 O at 1.86–2.09 Å; Ge has 6 O at 1.88–2.19 Å.

The lowest states of the two searches for Ba6ZrTiSi3PbO18, in the potential:
group  atoms  Å³/atom  meV/atom
P1        60    14.31       0.0
P1        60    14.28       0.6
P1        60    14.22       3.4
P1        60    14.43       3.9
P1        60    14.18       4.4
P1        60    14.48       4.9
P1        30    15.17       5.6
P1        60    14.48       5.8
P1        60    14.35       6.3
P1        30    15.18       6.5
P1        60    14.40       7.7
P1        60    14.31       8.7

The lowest of them:
P1; a 10.023, b 10.149, c 10.162, α 61.0, β 71.9, γ 79.7
Ba 0.486 0.005 0.535
Ba 0.753 0.045 0.751
Ba 0.251 0.010 0.257
Ba 0.011 0.045 0.958
Ba 0.494 0.359 0.818
Ba 0.754 0.344 0.059
Ba 0.245 0.334 0.613
Ba 0.992 0.355 0.356
Ba 0.510 0.657 0.139
Ba 0.747 0.693 0.401
Ba 0.291 0.688 0.882
Ba 0.054 0.698 0.664
Zr 0.880 0.021 0.375
Zr 0.134 0.683 0.284
Ti 0.365 0.340 0.217
Ti 0.617 0.346 0.436
Si 0.373 0.969 0.922
Si 0.132 0.058 0.567
Si 0.893 0.433 0.658
Si 0.115 0.330 0.031
Si 0.403 0.665 0.481
Si 0.703 0.702 0.735
Pb 0.605 0.012 0.140
Pb 0.873 0.670 0.045
O 0.225 0.903 0.623
O 0.745 0.006 0.274
O 0.244 0.190 0.434
O 0.774 0.866 0.602
O 0.325 0.599 0.664
O 0.761 0.196 0.418
O 0.536 0.230 0.630
O 0.977 0.832 0.852
O 0.465 0.151 0.222
O 0.030 0.135 0.669
O 0.560 0.691 0.704
O 0.028 0.037 0.478
O 0.218 0.326 0.133
O 0.789 0.380 0.599
O 0.280 0.058 0.800
O 0.714 0.177 0.939
O 0.213 0.290 0.899
O 0.812 0.581 0.683
O 0.475 0.457 0.036
O 0.000 0.193 0.158
O 0.523 0.539 0.454
O 0.027 0.492 0.983
O 0.444 0.046 0.994
O 0.957 0.338 0.803
O 0.279 0.687 0.397
O 0.729 0.655 0.903
O 0.258 0.847 0.082
O 0.758 0.501 0.235
O 0.258 0.510 0.250
O 0.709 0.831 0.102
O 0.481 0.828 0.383
O 0.025 0.516 0.501
O 0.493 0.869 0.858
O 0.013 0.850 0.342
O 0.501 0.339 0.336
O 0.993 0.674 0.186
Ba has 7 to 12 O at 2.54–3.26 Å; Zr has 6 O at 2.00–2.18 Å; Ti has 5 or 6 O at 1.75–2.12 Å, not counting any longer bonds; Si has 4 O at 1.58–1.70 Å; Pb has 5 or 6 O at 1.96–2.39 Å.

The lowest states of the two searches for Ba2ZrGeO6, in the potential:
group   atoms  Å³/atom  meV/atom
Fm-3m      10    12.98       0.0
Fm-3m      10    12.98       0.0
P4/mmm     30    13.00       9.7
I4/mmm     20    13.01      14.0
I4/mmm     20    13.01      14.0
Amm2       30    13.18      16.8
Cmc21      20    13.48      19.0
Cmc21      20    13.48      19.0
Cmcm       60    13.10      19.1
Cmcm       60    13.10      19.1
Pc         60    13.57      22.4
Cm         30    13.54      25.2

The lowest of them:
Fm-3m; a 8.038, b 8.038, c 8.038, α 90.0, β 90.0, γ 90.0
Ba 8c 0.250 0.750 0.750
Zr 4a 0.000 0.000 0.000
Ge 4b 0.500 0.000 0.000
O 24e 0.739 0.000 0.000
Ba has 12 O at 2.84 Å; Zr has 6 O at 2.09 Å; Ge has 6 O at 1.92 Å.

The lowest states of the two searches for Ba2GePbO6, in the potential:
group  atoms  Å³/atom  meV/atom
P21/c     40    16.67       0.0
P21/c     40    16.67       0.0
P-1       20    16.71       0.6
P-1       20    16.70       0.6
P-1       60    16.68       0.9
P-1       60    16.68       0.9
P-1       20    16.42       5.0
P21/m     20    15.48       9.1
P21/m     20    15.48       9.1
Cc        20    16.26      11.5
Cc        20    16.26      11.5
C2/c      20    15.06      22.3

The lowest of them:
P21/c; a 9.904, b 6.259, c 14.405, α 90.0, β 131.7, γ 90.0
Ba 4e 0.410 0.300 0.063
Ba 4e 0.140 0.772 0.069
Ge 4e 0.674 0.853 0.232
Pb 4e 0.012 0.866 0.756
O 4e 0.714 0.641 0.173
O 4e 0.551 0.389 0.341
O 4e 0.198 0.339 0.108
O 4e 0.074 0.113 0.879
O 4e 0.102 0.611 0.881
O 4e 0.733 0.103 0.205
Ba has 6 O at 2.51–3.05 Å; Ge has 4 O at 1.73–1.80 Å; Pb has 6 O at 2.11–2.34 Å.

The lowest states of the two searches for Ba6ZrTiSiGe2PbO17, in the potential:
group  atoms  Å³/atom  meV/atom
P1        58    16.80       0.0
P1        58    16.82       1.7
P1        58    16.81       2.9
P1        58    17.10       4.5
P1        58    16.61       6.9
P1        58    16.54       7.4
P1        58    17.77      26.4
P1        58    17.66      28.7
P1        58    17.69      28.7
P1        58    17.54      29.5
P1        58    17.71      31.5
P1        58    17.56      34.5

The lowest of them:
P1; a 7.414, b 9.763, c 14.711, α 98.1, β 91.6, γ 111.9
Ba 0.198 0.216 0.244
Ba 0.988 0.770 0.097
Ba 0.981 0.264 0.510
Ba 0.451 0.023 0.361
Ba 0.663 0.004 0.074
Ba 0.549 0.530 0.410
Ba 0.209 0.126 0.733
Ba 0.055 0.360 0.010
Ba 0.348 0.722 0.885
Ba 0.507 0.882 0.619
Ba 0.604 0.426 0.891
Ba 0.889 0.587 0.636
Zr 0.080 0.670 0.344
Zr 0.660 0.412 0.158
Ti 0.098 0.897 0.518
Ti 0.422 0.541 0.680
Si 0.040 0.386 0.781
Si 0.421 0.255 0.526
Ge 0.420 0.657 0.166
Ge 0.834 0.303 0.295
Ge 0.268 0.102 0.020
Ge 0.703 0.112 0.833
Pb 0.803 0.865 0.330
Pb 0.863 0.817 0.847
O 0.877 0.307 0.177
O 0.284 0.648 0.067
O 0.032 0.448 0.362
O 0.313 0.707 0.265
O 0.278 0.806 0.449
O 0.420 0.477 0.176
O 0.835 0.135 0.323
O 0.276 0.926 0.991
O 0.779 0.488 0.054
O 0.658 0.797 0.177
O 0.090 0.897 0.295
O 0.452 0.193 0.114
O 0.601 0.307 0.296
O 0.052 0.081 0.078
O 0.830 0.592 0.256
O 0.301 0.259 0.431
O 0.909 0.713 0.446
O 0.663 0.922 0.800
O 0.645 0.605 0.761
O 0.950 0.217 0.813
O 0.293 0.662 0.701
O 0.276 0.428 0.793
O 0.549 0.152 0.761
O 0.708 0.759 0.961
O 0.360 0.077 0.534
O 0.546 0.618 0.582
O 0.937 0.999 0.520
O 0.120 0.861 0.630
O 0.651 0.335 0.513
O 0.702 0.169 0.949
O 0.339 0.330 0.614
O 0.967 0.367 0.675
O 0.282 0.215 0.937
O 0.984 0.500 0.855
Ba has 5 to 8 O at 2.46–3.07 Å; Zr has 6 O at 1.89–2.40 Å; Ti has 5 O at 1.75–2.21 Å, not counting any longer bonds; Si has 4 O at 1.59–1.68 Å; Ge has 4 O at 1.72–1.80 Å; Pb has 2 or 3 O at 2.08–2.37 Å.
